# Optical properties: Nb5Ag3Cl28, polymorph S4

The nominal charges in Nb5Ag3Cl28 are Nb +5, Ag +1 and Cl -1.

Optical properties of Nb5Ag3Cl28 in polymorph S4
Structure: S4 (P1), 36 atoms
Method: independent electrons in r²SCAN+rVV10, shifted by 0.89 eV to HSE06's gap
Left out: excitons, local fields (not in the ±; a field response has them), transitions that need a phonon, spin–orbit coupling in the spectrum, bands over 24 eV up


VASP, static dielectric tensor before the shift
     E(ev)        X           Y           Z          XY          YZ          ZX
    0.000000    5.333410    5.057474    5.300498    0.085504    0.067821    0.073886

VASP, HSE06's levels at the band edges (eV)
 k-point     3 :       0.0000    0.5000    0.0000
  band No.  band energies     occupation
    158       0.7445      2.00000
    159       0.8556      2.00000
    160       3.4253      0.00000
    161       3.4658      0.00000
 k-point     9 :       0.5000    0.0000    0.5000
  band No.  band energies     occupation
    158       0.7711      2.00000
    159       0.8132      2.00000
    160       3.3985      0.00000
    161       3.4233      0.00000

Direct transitions in r²SCAN+rVV10, with oscillator strengths f along x, y, z
lowest: 1.665 eV at (0.5, 0, 0.5), (Ag d 64% and Cl p 35%) → (Nb d 85% and Cl p 13%), f = 0.0008, 0.0001, 0.0103
lowest with f ≥ 0.05: 1.754 eV at (0.5, 0, 0.5), (Ag d 65% and Cl p 34%) → (Nb d 85% and Cl p 13%), f = 0.0613, 0.0127, 0.0032

First and highest prominent peaks of the mean ε₂ below 13 eV
3.04 eV: 2.38, Ag d → Nb d 51% and Cl p → Nb d 29%
4.16 eV: 6.40, Cl p → Nb d 54% and Ag d → Nb d 25%
8.26 eV: 3.29, Cl p → Nb d 45% and Cl p → Cl p 15%

Colour of daylight after 10 µm (CIELAB)
after the shift: L* 99, a* -27, b* 100
with no shift: L* 0, a* 0, b* 0

Values (± is the change between k-meshes, and at least the last digit; the spectrum's two meshes share their count along a₃)
Gap in r²SCAN+rVV10 (eV): 1.65
Gap in HSE06 (eV): 2.54 ± 0.01
Least direct gap after the shift (eV): 2.56 ± 0.01
Gap in HSE06 with r²SCAN's spin–orbit change (eV): 2.51 ± 0.01
Mean electronic permittivity after the shift: 4.59 ± 0.01
Most that the missing bands could add to it, by the sum rule: 0.22
Mean permittivity with no shift: 5.23
Mean index at 589 nm: 2.319 ± 0.003
Birefringence at 589 nm without local fields: 0.102 ± 0.005
Energy at which absorption first reaches 1 per µm (eV): 2.58 ± 0.01
Absorption 0.5 eV above the least direct gap (1/µm): 15.6 ± 1.6
Exciton's radius in the hydrogen model (Å): 0.9 (under the model's least radius, 8; binding: no value)
Ideal solar efficiency of a 500 nm film (%): 10.8 ± 0.1
Solar limit of a perfect absorber with the same gap (%): 11.7 ± 0.1



Wall time and hardware
Rough PBE steps, only to start the orbitals (for the spectrum), in VASP at 600 eV, 36 atoms of S4 (P1), 8 k-points, 192 bands: 242 s on 16 CPU cores (Intel(R) Xeon(R) Processor)
r²SCAN+rVV10, self-consistent (for the spectrum), in VASP at 600 eV, 36 atoms of S4 (P1), 8 k-points, 192 bands: 481 s on 16 CPU cores (Intel(R) Xeon(R) Processor)
r²SCAN+rVV10, dielectric function at the held density (for the spectrum), in VASP at 600 eV, 36 atoms of S4 (P1), 8 k-points, 432 bands: 391 s on 16 CPU cores (Intel(R) Xeon(R) Processor)
r²SCAN+rVV10, dielectric function at the held density (for the spectrum), in VASP at 600 eV, 36 atoms of S4 (P1), 14 k-points, 432 bands: 703 s on 16 CPU cores (Intel(R) Xeon(R) Processor)
r²SCAN+rVV10, dipoles at single k-points at the held density (for the spectrum), in VASP at 600 eV, 36 atoms of S4 (P1), 3 k-points, 208 bands: 252 s on 16 CPU cores (Intel(R) Xeon(R) Processor)
Rough PBE steps, only to start the orbitals (for HSE06's gap), in VASP at 500 eV, 36 atoms of S4 (P1), 8 k-points, 192 bands: 104 s on 16 CPU cores (AMD EPYC)
r²SCAN, self-consistent (for HSE06's gap), in VASP at 500 eV, 36 atoms of S4 (P1), 8 k-points, 192 bands: 147 s on 16 CPU cores (AMD EPYC)
r²SCAN, continued with the band edges' points (for HSE06's gap), in VASP at 500 eV, 36 atoms of S4 (P1), 9 k-points, 192 bands: 165 s on 16 CPU cores (AMD EPYC)
HSE06, self-consistent from converged r²SCAN orbitals (for HSE06's gap), in VASP at 500 eV, 36 atoms of S4 (P1), 9 k-points, 184 bands: 5440 s on 16 CPU cores (AMD EPYC)
Rough PBE steps, only to start the orbitals (for the error bar of HSE06's gap), in VASP at 500 eV, 36 atoms of S4 (P1), 2 k-points, 192 bands: 46 s on 16 CPU cores (AMD EPYC)
r²SCAN, self-consistent (for the error bar of HSE06's gap), in VASP at 500 eV, 36 atoms of S4 (P1), 2 k-points, 192 bands: 86 s on 16 CPU cores (AMD EPYC)
r²SCAN, continued with the band edges' points (for the error bar of HSE06's gap), in VASP at 500 eV, 36 atoms of S4 (P1), 4 k-points, 192 bands: 153 s on 16 CPU cores (AMD EPYC)
HSE06, self-consistent from converged r²SCAN orbitals (for the error bar of HSE06's gap), in VASP at 500 eV, 36 atoms of S4 (P1), 4 k-points, 180 bands: 604 s on 16 CPU cores (AMD EPYC)
Rough PBE steps, only to start the orbitals (for the spin–orbit change), in VASP at 500 eV, 36 atoms of S4 (P1), 2 k-points, 192 bands: 50 s on 16 CPU cores (Intel(R) Xeon(R) Processor @ 2.80GHz)
r²SCAN, self-consistent (for the spin–orbit change), in VASP at 500 eV, 36 atoms of S4 (P1), 2 k-points, 192 bands: 98 s on 16 CPU cores (Intel(R) Xeon(R) Processor @ 2.80GHz)
r²SCAN, continued with the band edges' points (for the spin–orbit change), in VASP at 500 eV, 36 atoms of S4 (P1), 4 k-points, 192 bands: 176 s on 16 CPU cores (Intel(R) Xeon(R) Processor @ 2.80GHz)
Rough PBE steps, only to start the orbitals of spinors (for the spin–orbit change), in VASP at 500 eV, 36 atoms of S4 (P1), 2 k-points, 384 bands: 267 s on 16 CPU cores (Intel(R) Xeon(R) Processor @ 2.80GHz)
r²SCAN with spin–orbit coupling, self-consistent (for the spin–orbit change), in VASP at 500 eV, 36 atoms of S4 (P1), 2 k-points, 384 bands: 526 s on 16 CPU cores (Intel(R) Xeon(R) Processor @ 2.80GHz)
r²SCAN with spin–orbit coupling, continued with the band edges' points (for the spin–orbit change), in VASP at 500 eV, 36 atoms of S4 (P1), 4 k-points, 384 bands: 796 s on 16 CPU cores (Intel(R) Xeon(R) Processor @ 2.80GHz)

Further known sources of error: the limited number of empty bands.
